# Searches of neighbouring compositions: Cr2SnCl10

DFT here is VASP in r²SCAN+rVV10. “The potential” is a learned interatomic potential.

CrSnCl7, as DFT relaxed it:
P-1; a 6.100, b 7.961, c 9.399, α 86.6, β 76.7, γ 83.6
Cr 2i 0.570 0.860 0.861
Sn 2i 0.150 0.695 0.699
Cl 2i 0.654 0.131 0.900
Cl 2i 0.732 0.022 0.242
Cl 2i 0.619 0.281 0.535
Cl 2i 0.816 0.859 0.627
Cl 2i 0.043 0.423 0.693
Cl 2i 0.457 0.593 0.831
Cl 2i 0.123 0.271 0.050
Cr has 6 Cl at 2.34–2.36 Å; Sn has 6 Cl at 2.33–2.57 Å.

The relaxation of CrSnCl7 on the coarser k-mesh, printed by the script:
step   energy/eV  volume/Å³  force/(eV/Å)  pressure/GPa  cycles
   1  -186.14271    434.651        0.3232         1.253      20
   2  -186.14802    443.396        0.3162         0.909      13
   3  -186.18019    441.145        0.0115         0.126      14

VASP's OSZICAR for CrSnCl7, on the final 4×3×3 k-mesh:
       N       E                     dE             d eps       ncg     rms          rms(c)
DAV:   1     0.206685840891E+04    0.20669E+04   -0.68744E+04 14724   0.631E+03
DAV:   2     0.274025723480E+03   -0.17928E+04   -0.16877E+04 15096   0.164E+03
DAV:   3    -0.152526024472E+03   -0.42655E+03   -0.39826E+03 15160   0.458E+02
DAV:   4    -0.229435256903E+03   -0.76909E+02   -0.73286E+02 15136   0.234E+02
DAV:   5    -0.240350835167E+03   -0.10916E+02   -0.10588E+02 15192   0.103E+02
DAV:   6    -0.241778295607E+03   -0.14275E+01   -0.13964E+01 15064   0.421E+01    0.432E+01
DAV:   7    -0.184627823304E+03    0.57150E+02   -0.12948E+02 13728   0.102E+02    0.224E+01
DAV:   8    -0.185704862261E+03   -0.10770E+01   -0.61960E+00 15200   0.448E+01    0.179E+01
DAV:   9    -0.185651613745E+03    0.53249E-01   -0.45155E+00 14640   0.506E+01    0.836E+00
DAV:  10    -0.186028532902E+03   -0.37692E+00   -0.11790E+00 14424   0.984E+00    0.660E+00
DAV:  11    -0.186134196138E+03   -0.10566E+00   -0.18648E-01 14832   0.539E+00    0.355E+00
DAV:  12    -0.186176562834E+03   -0.42367E-01   -0.16044E-01 14200   0.100E+01    0.197E+00
DAV:  13    -0.186182338888E+03   -0.57761E-02   -0.46344E-02 14704   0.234E+00    0.678E-01
DAV:  14    -0.186182281248E+03    0.57640E-04   -0.32682E-03 14560   0.809E-01    0.506E-01
DAV:  15    -0.186181853973E+03    0.42727E-03   -0.13204E-03 14208   0.680E-01    0.345E-01
DAV:  16    -0.186181905866E+03   -0.51893E-04   -0.55714E-04 14264   0.216E-01    0.781E-02
DAV:  17    -0.186181924810E+03   -0.18944E-04   -0.82408E-05 12384   0.128E-01    0.619E-02
DAV:  18    -0.186181936641E+03   -0.11830E-04   -0.82318E-06  6776   0.444E-02    0.386E-02
DAV:  19    -0.186181949340E+03   -0.12699E-04   -0.19079E-05  7368   0.481E-02    0.169E-02
DAV:  20    -0.186181949759E+03   -0.41882E-06   -0.60525E-06  5856   0.567E-02
   1 F= -.18618195E+03 E0= -.18618195E+03  d E =-.940616E-17  mag=     6.0001

CrSn2Cl11, as DFT relaxed it:
P-1; a 6.280, b 9.673, c 12.411, α 81.5, β 79.0, γ 87.7
Cr 2i 0.729 0.457 0.564
Sn 2i 0.341 0.926 0.731
Sn 2i 0.687 0.288 0.857
Cl 2i 0.970 0.421 0.877
Cl 2i 0.407 0.318 0.004
Cl 2i 0.303 0.142 0.793
Cl 2i 0.219 0.959 0.565
Cl 2i 0.304 0.147 0.297
Cl 2i 0.129 0.761 0.851
Cl 2i 0.230 0.945 0.085
Cl 2i 0.561 0.658 0.484
Cl 2i 0.025 0.580 0.597
Cl 2i 0.843 0.246 0.658
Cl 2i 0.520 0.485 0.738
Cr has 6 Cl at 2.35–2.38 Å; Sn has 4 or 5 Cl at 2.29–2.56 Å.

The relaxation of CrSn2Cl11 on the coarser k-mesh, printed by the script:
step   energy/eV  volume/Å³  force/(eV/Å)  pressure/GPa  cycles
   1  -291.72558     729.46        0.3555         1.196      23
   2  -291.72451    744.141        0.3443         0.945      14
   3  -291.79378     734.72         0.031         0.102      12
   4  -291.79336    731.833        0.0109         0.113      13

VASP's OSZICAR for CrSn2Cl11, on the final 4×3×2 k-mesh:
       N       E                     dE             d eps       ncg     rms          rms(c)
DAV:   1     0.429708310534E+04    0.42971E+04   -0.85089E+04 15744   0.694E+03
DAV:   2     0.169633910994E+04   -0.26007E+04   -0.22833E+04 14600   0.230E+03
DAV:   3     0.188247416556E+03   -0.15081E+04   -0.14147E+04 16680   0.722E+02
DAV:   4    -0.260362470502E+03   -0.44861E+03   -0.43261E+03 16800   0.495E+02
DAV:   5    -0.346246354273E+03   -0.85884E+02   -0.84064E+02 16944   0.302E+02
DAV:   6    -0.364561463616E+03   -0.18315E+02   -0.17860E+02 17024   0.143E+02    0.539E+01
DAV:   7    -0.286288630618E+03    0.78273E+02   -0.83676E+01 15232   0.129E+02    0.267E+01
DAV:   8    -0.290980460832E+03   -0.46918E+01   -0.52773E+01 16912   0.721E+01    0.236E+01
DAV:   9    -0.291448466196E+03   -0.46801E+00   -0.62539E+00 14544   0.661E+01    0.129E+01
DAV:  10    -0.291620540009E+03   -0.17207E+00   -0.89706E+00 17024   0.287E+01    0.107E+01
DAV:  11    -0.291733924960E+03   -0.11338E+00   -0.15575E+00 16520   0.165E+01    0.653E+00
DAV:  12    -0.291845032604E+03   -0.11111E+00   -0.70630E-01 17024   0.761E+00    0.362E+00
DAV:  13    -0.291817915984E+03    0.27117E-01   -0.43215E-01 16192   0.140E+01    0.164E+00
DAV:  14    -0.291824785061E+03   -0.68691E-02   -0.13062E-01 16384   0.301E+00    0.712E-01
DAV:  15    -0.291827248441E+03   -0.24634E-02   -0.11593E-02 14928   0.232E+00    0.688E-01
DAV:  16    -0.291827107737E+03    0.14070E-03   -0.80762E-03 16816   0.754E-01    0.343E-01
DAV:  17    -0.291826846305E+03    0.26143E-03   -0.15312E-03 16664   0.607E-01    0.136E-01
DAV:  18    -0.291826845856E+03    0.44826E-06   -0.44600E-04 15464   0.164E-01    0.145E-01
DAV:  19    -0.291826845664E+03    0.19272E-06   -0.26837E-05  8008   0.138E-01
   1 F= -.29182685E+03 E0= -.29182685E+03  d E =-.261399E-21  mag=     6.0015

The lowest states of the two searches for Cr3Sn2Cl17, in the potential:
group  atoms  Å³/atom  meV/atom
P1        44    27.27       0.0
P1        44    27.35       0.9
P1        44    27.31       1.3
P1        44    28.38       1.7
P1        44    28.03       4.4
P1        44    28.74       4.6
P1        44    29.07       4.9
P1        44    29.91       6.7
P1        44    29.49       7.5
P1        44    27.29       8.2
P1        44    27.43       9.8
P1        44    27.41      11.4

The lowest of them:
P1; a 5.983, b 13.219, c 15.358, α 82.0, β 88.4, γ 86.1
Cr 0.652 0.601 0.600
Cr 0.920 0.044 0.429
Cr 0.780 0.324 0.928
Cr 0.151 0.601 0.600
Cr 0.438 0.012 0.323
Cr 0.300 0.196 0.910
Sn 0.371 0.945 0.106
Sn 0.190 0.436 0.313
Sn 0.250 0.033 0.683
Sn 0.768 0.580 0.996
Cl 0.384 0.732 0.550
Cl 0.621 0.935 0.446
Cl 0.617 0.176 0.999
Cl 0.902 0.640 0.482
Cl 0.130 0.916 0.355
Cl 0.103 0.289 0.011
Cl 0.239 0.137 0.391
Cl 0.884 0.698 0.672
Cl 0.977 0.235 0.826
Cl 0.746 0.112 0.295
Cl 0.396 0.570 0.718
Cl 0.459 0.344 0.842
Cl 0.740 0.160 0.500
Cl 0.894 0.481 0.866
Cl 0.918 0.466 0.645
Cl 0.425 0.500 0.531
Cl 0.610 0.415 0.038
Cl 0.076 0.957 0.563
Cl 0.559 0.383 0.319
Cl 0.003 0.968 0.788
Cl 0.622 0.633 0.126
Cl 0.017 0.380 0.442
Cl 0.216 0.199 0.618
Cl 0.602 0.701 0.893
Cl 0.559 0.925 0.674
Cl 0.148 0.610 0.281
Cl 0.139 0.592 0.022
Cl 0.658 0.914 0.011
Cl 0.121 0.823 0.134
Cl 0.283 0.089 0.183
Cl 0.146 0.045 0.986
Cl 0.047 0.362 0.203
Cl 0.475 0.101 0.810
Cl 0.599 0.887 0.238
Cr has 6 Cl at 2.20–2.43 Å; Sn has 4 or 5 Cl at 2.27–2.68 Å.

The lowest states of the two searches for Cr3SnCl13, in the potential:
group  atoms  Å³/atom  meV/atom
Cm        17    26.27       0.0
Cm        17    25.30       0.3
P1        17    26.67       3.2
P1        17    26.78       5.0
P1        17    23.16       5.7
P1        34    22.93      10.6
P1        17    24.60      12.2
P1        34    24.17      17.0
P1        34    23.69      19.5
P1        34    23.11      19.8
P1        34    23.02      21.8
P1        34    28.35      24.6

The lowest of them:
Cm; a 6.040, b 17.150, c 8.916, α 90.0, β 104.7, γ 90.0
Cr 4b 0.469 0.300 0.246
Cr 2a 0.988 0.000 0.253
Sn 2a 0.495 0.000 0.810
Cl 4b 0.560 0.400 0.092
Cl 2a 0.573 0.000 0.083
Cl 4b 0.369 0.400 0.393
Cl 4b 0.847 0.293 0.399
Cl 4b 0.593 0.208 0.090
Cl 4b 0.300 0.113 0.747
Cl 2a 0.824 0.000 0.733
Cl 2a 0.341 0.000 0.405
Cr has 6 Cl at 2.22–2.58 Å; Sn has 4 Cl at 2.26–2.36 Å.

The lowest states of the two searches for CrSnCl7, in the potential:
group  atoms  Å³/atom  meV/atom
P-1       18    24.15       0.0
P-1       18    24.16       0.0
P-1       18    24.18       0.8
P-1       18    24.16       0.8
P-3       18    26.61       1.4
P-3       18    26.61       1.4
P-1       18    24.28       1.9
C2        18    24.03       3.9
C2        18    24.03       3.9
P-1       18    23.96       4.2
P-1       18    23.96       4.2
P63       18    26.81       4.4

The lowest of them:
P-1; a 6.061, b 7.929, c 9.356, α 86.6, β 76.7, γ 83.6
Cr 2i 0.569 0.860 0.861
Sn 2i 0.150 0.694 0.699
Cl 2i 0.653 0.132 0.900
Cl 2i 0.734 0.023 0.242
Cl 2i 0.619 0.281 0.533
Cl 2i 0.817 0.858 0.627
Cl 2i 0.041 0.425 0.694
Cl 2i 0.454 0.593 0.831
Cl 2i 0.121 0.271 0.051
Cr has 6 Cl at 2.33–2.35 Å; Sn has 6 Cl at 2.31–2.55 Å.

The lowest states of the two searches for Cr4SnCl16, in the potential:
group  atoms  Å³/atom  meV/atom
P-1       42    25.94       0.0
P1        42    25.90       0.4
P-1       42    26.49       1.3
P1        42    26.44       1.4
P1        42    26.46       1.5
P1        42    26.48       1.9
P-1       42    30.57      17.8
P1        42    30.83      20.0
P1        42    34.47      24.6
P1        42    34.87      25.0
P-1       42    34.61      25.1
P1        42    34.51      25.3

The lowest of them:
P1; a 5.833, b 12.063, c 16.271, α 72.3, β 87.5, γ 88.9
Cr 0.221 0.212 0.250
Cr 0.685 0.816 0.592
Cr 0.251 0.113 0.902
Cr 0.211 0.718 0.245
Cr 0.722 0.211 0.250
Cr 0.185 0.816 0.593
Cr 0.751 0.113 0.903
Cr 0.710 0.718 0.245
Sn 0.213 0.321 0.563
Sn 0.222 0.608 0.932
Cl 0.480 0.329 0.148
Cl 0.508 0.965 0.896
Cl 0.458 0.245 0.353
Cl 0.949 0.790 0.488
Cl 0.952 0.600 0.347
Cl 0.994 0.262 0.908
Cl 0.974 0.684 0.142
Cl 0.927 0.691 0.690
Cl 0.964 0.093 0.352
Cl 0.441 0.938 0.493
Cl 0.014 0.085 0.798
Cl 0.954 0.868 0.245
Cl 0.468 0.836 0.143
Cl 0.422 0.844 0.697
Cl 0.487 0.139 0.008
Cl 0.467 0.567 0.244
Cl 0.965 0.362 0.251
Cl 0.442 0.667 0.587
Cl 0.995 0.991 0.002
Cl 0.985 0.177 0.148
Cl 0.477 0.061 0.250
Cl 0.928 0.964 0.599
Cl 0.509 0.238 0.805
Cl 0.447 0.752 0.347
Cl 0.502 0.649 0.012
Cl 0.988 0.468 0.019
Cl 0.420 0.154 0.618
Cl 0.051 0.392 0.667
Cl 0.447 0.461 0.476
Cl 0.933 0.280 0.484
Cl 0.015 0.775 0.877
Cl 0.385 0.537 0.828
Cr has 6 Cl at 2.33–2.34 Å; Sn has 4 Cl at 2.28 Å.

The lowest states of the two searches for Cr5SnCl19, in the potential:
group  atoms  Å³/atom  meV/atom
P1        50    26.74       0.0
P1        50    26.83       0.5
P1        50    26.84       0.9
P1        50    26.44       5.0
P1        50    26.35       7.6
P1        50    26.28      10.4
P1        50    23.89      14.1
P1        50    23.60      16.1
P1        50    23.66      18.4
P1        25    23.93      20.1
P1        50    24.00      20.5
C2        50    23.76      21.5

The lowest of them:
P1; a 10.320, b 10.332, c 15.461, α 71.4, β 72.4, γ 60.4
Cr 0.725 0.209 0.216
Cr 0.391 0.875 0.217
Cr 0.057 0.541 0.218
Cr 0.954 0.113 0.818
Cr 0.282 0.451 0.817
Cr 0.282 0.122 0.823
Cr 0.961 0.770 0.832
Cr 0.057 0.875 0.218
Cr 0.391 0.208 0.216
Cr 0.724 0.542 0.216
Sn 0.554 0.982 0.582
Sn 0.621 0.471 0.816
Cl 0.829 0.966 0.913
Cl 0.817 0.294 0.913
Cl 0.767 0.972 0.604
Cl 0.402 0.218 0.513
Cl 0.090 0.604 0.729
Cl 0.064 0.934 0.725
Cl 0.202 0.002 0.126
Cl 0.180 0.691 0.126
Cl 0.870 0.023 0.125
Cl 0.582 0.079 0.305
Cl 0.247 0.391 0.309
Cl 0.269 0.058 0.310
Cl 0.536 0.692 0.125
Cl 0.870 0.669 0.126
Cl 0.847 0.359 0.124
Cl 0.601 0.391 0.308
Cl 0.911 0.414 0.309
Cl 0.580 0.725 0.309
Cl 0.474 0.319 0.906
Cl 0.153 0.310 0.910
Cl 0.155 0.631 0.912
Cl 0.758 0.596 0.709
Cl 0.424 0.582 0.719
Cl 0.762 0.259 0.728
Cl 0.461 0.988 0.908
Cl 0.809 0.667 0.907
Cl 0.488 0.632 0.920
Cl 0.416 0.924 0.727
Cl 0.402 0.272 0.723
Cl 0.093 0.244 0.726
Cl 0.512 0.026 0.124
Cl 0.201 0.358 0.126
Cl 0.536 0.336 0.124
Cl 0.911 0.059 0.310
Cl 0.935 0.724 0.311
Cl 0.245 0.747 0.310
Cl 0.142 0.986 0.909
Cl 0.598 0.805 0.507
Cr has 5 or 6 Cl at 2.16–2.49 Å; Sn has 4 or 6 Cl at 2.26–2.53 Å.

The lowest states of the two searches for CrSn2Cl11, in the potential:
group  atoms  Å³/atom  meV/atom
P-1       28    26.05       0.0
P1        56    28.39       2.1
P-1       28    28.41       3.0
P1        56    28.53       3.7
P1        56    28.46       3.8
P1        28    28.67       4.3
P1        56    28.54       4.4
P1        28    28.74       4.6
P1        28    28.75       4.6
P1        56    28.75       4.9
P1        28    28.86       5.0
P1        28    28.80       5.4

The lowest of them:
P-1; a 6.276, b 9.704, c 12.355, α 81.2, β 78.8, γ 87.5
Cr 2i 0.729 0.457 0.564
Sn 2i 0.337 0.924 0.730
Sn 2i 0.695 0.290 0.857
Cl 2i 0.974 0.422 0.877
Cl 2i 0.410 0.318 0.002
Cl 2i 0.301 0.138 0.790
Cl 2i 0.217 0.955 0.564
Cl 2i 0.311 0.149 0.296
Cl 2i 0.125 0.763 0.851
Cl 2i 0.232 0.942 0.087
Cl 2i 0.559 0.657 0.484
Cl 2i 0.022 0.580 0.597
Cl 2i 0.843 0.247 0.659
Cl 2i 0.521 0.483 0.739
Cr has 6 Cl at 2.34–2.37 Å; Sn has 4 or 5 Cl at 2.27–2.53 Å.
